# Searches of neighbouring compositions: ZrBClO3

DFT here is VASP in r²SCAN+rVV10. “The potential” is a learned interatomic potential.

Zr2B3Cl3O7, as DFT relaxed it:
P1; a 6.019, b 6.084, c 6.851, α 92.1, β 94.6, γ 115.6
Zr 0.261 0.450 0.402
Zr 0.898 0.851 0.556
B 0.472 0.311 0.696
B 0.657 0.022 0.301
B 0.474 0.245 0.067
Cl 0.846 0.984 0.869
Cl 0.999 0.663 0.245
Cl 0.154 0.636 0.718
O 0.351 0.351 0.161
O 0.535 0.082 0.161
O 0.603 0.501 0.587
O 0.255 0.155 0.585
O 0.902 0.150 0.377
O 0.555 0.807 0.391
O 0.538 0.293 0.883
Zr has 7 Cl/O at 1.93–2.65 Å; B has 3 O at 1.32–1.38 Å.

The relaxation of Zr2B3Cl3O7 on the coarser k-mesh, printed by the script:
step   energy/eV  volume/Å³  force/(eV/Å)  pressure/GPa  cycles
   1  -169.55115    224.378        0.2416         1.014      10
   2  -169.53992    228.873        0.3125         0.233      12
   3  -169.56036    225.094        0.0595        -0.102      10
   4  -169.55854    224.825        0.0592         -0.18      12
   5  -169.56192    224.877        0.0203         0.046      12
   6  -169.56196    224.817        0.0086         0.067      11

VASP's OSZICAR for Zr2B3Cl3O7, on the final 4×4×4 k-mesh:
       N       E                     dE             d eps       ncg     rms          rms(c)
DAV:   1    -0.169730010551E+03   -0.16973E+03   -0.38715E+00  5928   0.138E+01    0.235E+00
DAV:   2    -0.169570914321E+03    0.15910E+00   -0.28386E-01  7768   0.569E+00    0.129E+00
DAV:   3    -0.169562953137E+03    0.79612E-02   -0.73532E-02  7072   0.153E+00    0.665E-01
DAV:   4    -0.169563435878E+03   -0.48274E-03   -0.22946E-02  7776   0.138E+00    0.233E-01
DAV:   5    -0.169562402433E+03    0.10334E-02   -0.38344E-03  7468   0.671E-01    0.848E-02
DAV:   6    -0.169562466567E+03   -0.64134E-04   -0.11254E-03  7336   0.265E-01    0.461E-02
DAV:   7    -0.169562438834E+03    0.27733E-04   -0.92814E-05  7480   0.119E-01    0.258E-02
DAV:   8    -0.169562442583E+03   -0.37485E-05   -0.10261E-04  7360   0.843E-02    0.137E-02
DAV:   9    -0.169562438370E+03    0.42130E-05   -0.13536E-05  4844   0.508E-02
   1 F= -.16956244E+03 E0= -.16956244E+03  d E =-.138158E-39

Zr2BClO5, as DFT relaxed it:
P-1; a 5.492, b 5.745, c 7.944, α 107.9, β 108.9, γ 93.9
Zr 2i 0.457 0.815 0.615
Zr 2i 0.032 0.188 0.881
B 2i 0.026 0.362 0.280
Cl 2i 0.419 0.300 0.795
O 2i 0.158 0.819 0.729
O 2i 0.261 0.450 0.431
O 2i 0.987 0.447 0.130
O 2i 0.749 0.072 0.607
O 2i 0.757 0.919 0.885
Zr has 7 Cl/O at 2.08–2.77 Å; B has 3 O at 1.37–1.38 Å.

The relaxation of Zr2BClO5 on the coarser k-mesh, printed by the script:
step   energy/eV  volume/Å³  force/(eV/Å)  pressure/GPa  cycles
   1  -238.63935    219.845        0.1811         1.774       9
   2  -238.64094    220.776        0.1857         0.063      10
   3  -238.61729    224.714        0.2359        -1.968      12
   4  -238.65731    221.535        0.0213         0.115      10
   5  -238.65743    221.649        0.0048         0.012      14

VASP's OSZICAR for Zr2BClO5, on the final 5×4×4 k-mesh:
       N       E                     dE             d eps       ncg     rms          rms(c)
DAV:   1    -0.238868680997E+03   -0.23887E+03   -0.62129E+00  9779   0.161E+01    0.277E+00
DAV:   2    -0.238671773199E+03    0.19691E+00   -0.41919E-01 11256   0.614E+00    0.135E+00
DAV:   3    -0.238658660358E+03    0.13113E-01   -0.93429E-02 10913   0.165E+00    0.662E-01
DAV:   4    -0.238658080309E+03    0.58005E-03   -0.24391E-02 11472   0.124E+00    0.223E-01
DAV:   5    -0.238657529766E+03    0.55054E-03   -0.43042E-03 10843   0.525E-01    0.111E-01
DAV:   6    -0.238657435235E+03    0.94531E-04   -0.73294E-04 11008   0.221E-01    0.303E-02
DAV:   7    -0.238657416237E+03    0.18997E-04   -0.51083E-05 10499   0.665E-02    0.122E-02
DAV:   8    -0.238657410033E+03    0.62044E-05   -0.13409E-05  6224   0.259E-02    0.555E-03
DAV:   9    -0.238657409908E+03    0.12466E-06   -0.42992E-06  5490   0.223E-02
   1 F= -.23865741E+03 E0= -.23865741E+03  d E =-.871884E-49

ZrB2Cl2O4, as DFT relaxed it:
P1; a 5.965, b 5.966, c 9.283, α 85.3, β 86.5, γ 65.3
Zr 0.008 0.827 0.800
Zr 0.406 0.231 0.680
B 0.830 0.660 0.593
B 0.559 0.372 0.904
B 0.556 0.364 0.183
B 0.646 0.476 0.422
Cl 0.393 0.184 0.242
Cl 0.171 0.003 0.565
Cl 0.902 0.706 0.031
Cl 0.240 0.051 0.911
O 0.362 0.526 0.823
O 0.533 0.368 0.516
O 0.646 0.468 0.275
O 0.700 0.874 0.663
O 0.768 0.603 0.470
O 0.709 0.179 0.823
O 0.595 0.402 0.040
O 0.047 0.526 0.663
Zr has 7 Cl/O at 1.93–2.65 Å; B has 3 Cl/O at 1.34–1.77 Å.

The relaxation of ZrB2Cl2O4 on the coarser k-mesh, printed by the script:
step   energy/eV  volume/Å³  force/(eV/Å)  pressure/GPa  cycles
   1  -194.02624    297.739        0.2746          0.82      12
   2    -194.017    303.717        0.2727        -0.022      11
   3  -194.03606    299.299        0.0253        -0.034      12
   4  -194.03637    299.063        0.0111         0.033      12

VASP's OSZICAR for ZrB2Cl2O4, on the final 4×4×3 k-mesh:
       N       E                     dE             d eps       ncg     rms          rms(c)
DAV:   1    -0.194211700811E+03   -0.19421E+03   -0.44582E+00  5300   0.141E+01    0.256E+00
DAV:   2    -0.194047266999E+03    0.16443E+00   -0.32129E-01  6528   0.534E+00    0.144E+00
DAV:   3    -0.194037837348E+03    0.94297E-02   -0.81951E-02  6042   0.165E+00    0.714E-01
DAV:   4    -0.194037885027E+03   -0.47679E-04   -0.27784E-02  6544   0.142E+00    0.245E-01
DAV:   5    -0.194036871196E+03    0.10138E-02   -0.56272E-03  6344   0.690E-01    0.107E-01
DAV:   6    -0.194036852594E+03    0.18602E-04   -0.10699E-03  6176   0.224E-01    0.527E-02
DAV:   7    -0.194036827741E+03    0.24853E-04   -0.10592E-04  6448   0.111E-01    0.246E-02
DAV:   8    -0.194036850794E+03   -0.23053E-04   -0.10372E-04  6056   0.772E-02    0.170E-02
DAV:   9    -0.194036852687E+03   -0.18928E-05   -0.27104E-05  5448   0.537E-02
   1 F= -.19403685E+03 E0= -.19403685E+03  d E =-.870983E-25

B2O3, as DFT relaxed it:
Cmc21; a 7.787, b 4.596, c 4.124, α 90.0, β 90.0, γ 90.0
B 8b 0.664 0.339 0.432
O 4a 0.000 0.750 0.502
O 8b 0.293 0.631 0.580
B has 4 O at 1.38–1.51 Å.

The relaxation of B2O3 on the coarser k-mesh, printed by the script:
step  energy/eV  volume/Å³  force/(eV/Å)  pressure/GPa  cycles
   1  -89.48263      74.31        0.0625        -0.774       8
   2  -89.48444     73.675        0.0292        -0.031       9
   3  -89.48498     73.806        0.0028         0.015       9

VASP's OSZICAR for B2O3, on the final 6×6×6 k-mesh:
       N       E                     dE             d eps       ncg     rms          rms(c)
DAV:   1    -0.894939209272E+02   -0.89494E+02   -0.18401E+00  5272   0.190E+01    0.110E+00
DAV:   2    -0.894844545689E+02    0.94664E-02   -0.88854E-02  6264   0.454E+00    0.586E-01
DAV:   3    -0.894848408209E+02   -0.38625E-03   -0.20104E-02  6680   0.136E+00    0.250E-01
DAV:   4    -0.894852429996E+02   -0.40218E-03   -0.37626E-03  6752   0.135E+00    0.137E-01
DAV:   5    -0.894849181145E+02    0.32489E-03   -0.10006E-03  6608   0.659E-01    0.170E-02
DAV:   6    -0.894849621273E+02   -0.44013E-04   -0.33806E-04  6504   0.132E-01    0.256E-02
DAV:   7    -0.894849565061E+02    0.56213E-05   -0.17008E-05  6088   0.830E-02    0.844E-03
DAV:   8    -0.894849565927E+02   -0.86625E-07   -0.44183E-06  3600   0.267E-02
   1 F= -.89484957E+02 E0= -.89484957E+02  d E =-.510757E-11

The lowest states of the two searches for Zr3B2Cl2O8, in the potential:
group  atoms  Å³/atom  meV/atom
P1        15    13.73       0.0
C2        15    13.84       4.1
P1        15    12.79      21.3
P1        30    12.59      21.9
P1        30    13.67      22.9
P1        15    12.70      24.6
P1        15    12.51      25.5
P1        60    12.69      25.7
P1        60    12.69      27.4
P1        30    12.80      28.0
P1        15    12.81      31.8
P1        15    13.73      33.7

The lowest of them:
P1; a 6.123, b 6.124, c 6.273, α 88.3, β 72.2, γ 67.5
Zr 0.555 0.719 0.770
Zr 0.894 0.722 0.073
Zr 0.004 0.145 0.762
B 0.413 0.862 0.334
B 0.563 0.158 0.753
Cl 0.769 0.163 0.197
Cl 0.165 0.480 0.267
O 0.503 0.821 0.104
O 0.180 0.002 0.451
O 0.182 0.796 0.864
O 0.355 0.123 0.766
O 0.620 0.353 0.729
O 0.607 0.753 0.424
O 0.903 0.504 0.837
O 0.763 0.952 0.763
Zr has 6 or 7 Cl/O at 1.96–2.65 Å; B has 3 O at 1.33–1.40 Å.

The lowest states of the two searches for Zr2B3Cl3O7, in the potential:
group  atoms  Å³/atom  meV/atom
P1        15    14.96       0.0
P1        15    16.37      40.1
P1        30    14.97      41.4
P1        30    15.67      42.8
P1        15    14.12      43.9
P1        15    15.99      49.2
P1        15    16.68      49.6
P1        30    15.96      50.0
P1        15    15.31      52.7
P1        15    14.79      57.7
P1        30    15.10      62.4
P1        30    17.54      62.4

The lowest of them:
P1; a 5.989, b 6.061, c 6.888, α 91.9, β 94.7, γ 115.5
Zr 0.262 0.449 0.402
Zr 0.898 0.851 0.557
B 0.471 0.312 0.698
B 0.658 0.021 0.300
B 0.473 0.245 0.067
Cl 0.845 0.983 0.866
Cl 0.001 0.665 0.248
Cl 0.154 0.634 0.714
O 0.351 0.349 0.164
O 0.537 0.081 0.158
O 0.602 0.502 0.588
O 0.254 0.156 0.586
O 0.902 0.150 0.378
O 0.556 0.806 0.390
O 0.537 0.296 0.884
Zr has 7 Cl/O at 1.92–2.65 Å; B has 3 O at 1.32–1.38 Å.

The lowest states of the two searches for Zr3BCl3O6, in the potential:
group    atoms  Å³/atom  meV/atom
P212121     52    14.78       0.0
P21/c       52    14.82       2.3
P1          52    14.81      21.6
P1          52    14.88      26.1
P1          52    14.74      28.9
P1          52    14.74      28.9
P1          13    15.35      31.6
P1          13    15.58      49.2
P1          13    14.32      50.8
P1          26    15.29      57.6
P1          26    15.30      58.6
C2          13    16.59      64.3

The lowest of them:
P212121; a 6.491, b 9.111, c 12.998, α 90.0, β 90.0, γ 90.0
Zr 4a 0.749 0.014 0.267
Zr 4a 0.746 0.558 0.778
Zr 4a 0.455 0.785 0.930
B 4a 0.013 0.773 0.844
Cl 4a 0.784 0.093 0.933
Cl 4a 0.831 0.472 0.957
Cl 4a 0.307 0.261 0.854
O 4a 0.448 0.934 0.816
O 4a 0.281 0.725 0.132
O 4a 0.448 0.607 0.836
O 4a 0.551 0.598 0.217
O 4a 0.545 0.859 0.214
O 4a 0.632 0.734 0.060
Zr has 5 or 7 Cl/O at 2.00–2.60 Å; B has 4 O at 1.43–1.54 Å.

The lowest of them:
P-1; a 5.808, b 6.855, c 8.255, α 78.0, β 79.3, γ 76.5
Zr 2i 0.430 0.249 0.533
Zr 2i 0.236 0.141 0.073
B 2i 0.931 0.169 0.684
B 2i 0.743 0.103 0.195
B 2i 0.754 0.465 0.222
Cl 2i 0.266 0.419 0.225
O 2i 0.653 0.456 0.386
O 2i 0.239 0.349 0.870
O 2i 0.026 0.052 0.832
O 2i 0.070 0.270 0.569
O 2i 0.605 0.088 0.070
O 2i 0.618 0.064 0.361
O 2i 0.293 0.868 0.312
O 2i 0.155 0.711 0.846
Zr has 6 Cl/O at 1.96–2.54 Å; B has 3 or 4 O at 1.32–1.52 Å.

The lowest states of the two searches for ZrB2Cl2O4, in the potential:
group  atoms  Å³/atom  meV/atom
P1        18    16.54       0.0
P1         9    16.01       1.4
P1         9    16.01       1.4
P1        27    16.08       1.7
P1         9    16.11       1.9
Cm         9    16.11       2.0
P1        18    16.57       5.1
P1        18    16.55       7.0
P1        18    18.34       8.5
P1        36    15.32       8.8
P1        27    16.20       9.4
P1        27    16.12       9.9

The lowest of them:
P1; a 5.952, b 5.956, c 9.277, α 85.4, β 86.6, γ 65.3
Zr 0.009 0.827 0.801
Zr 0.407 0.232 0.680
B 0.830 0.660 0.594
B 0.559 0.372 0.904
B 0.555 0.365 0.183
B 0.645 0.476 0.422
Cl 0.392 0.185 0.242
Cl 0.171 0.004 0.566
Cl 0.901 0.706 0.030
Cl 0.240 0.051 0.909
O 0.361 0.525 0.823
O 0.533 0.367 0.516
O 0.645 0.469 0.275
O 0.701 0.875 0.663
O 0.767 0.603 0.470
O 0.708 0.178 0.823
O 0.597 0.402 0.040
O 0.048 0.527 0.664
Zr has 7 Cl/O at 1.92–2.65 Å; B has 3 Cl/O at 1.34–1.76 Å.

The lowest states of the two searches for Zr2BClO5, in the potential:
group  atoms  Å³/atom  meV/atom
P-1       18    12.21       0.0
P-1       18    12.09       6.8
P-1       18    12.16       8.2
P-1       18    13.06       9.1
P-1       18    13.06       9.1
P-1       18    13.43      14.2
P-1       18    13.43      14.3
P-1       18    11.54      17.9
P-1       18    11.54      17.9
P1        18    14.37      20.1
P1        18    12.17      32.0
P-1       18    12.76      32.8

The lowest of them:
P-1; a 5.487, b 5.726, c 7.916, α 108.2, β 108.8, γ 93.6
Zr 2i 0.457 0.816 0.616
Zr 2i 0.030 0.187 0.881
B 2i 0.028 0.362 0.280
Cl 2i 0.418 0.297 0.797
O 2i 0.156 0.819 0.729
O 2i 0.263 0.450 0.432
O 2i 0.988 0.448 0.131
O 2i 0.748 0.072 0.607
O 2i 0.757 0.919 0.885
Zr has 7 Cl/O at 2.07–2.74 Å; B has 3 O at 1.37–1.38 Å.
